# A search for the voltage window for F1-1: Ca3Sc2P4O16

Its self-consistent runs, the preliminary ones and those for corrections included. Energies and band edges depend on the cutoff and k-points, and different programs and functionals share no zero
| Program | Functional | Cutoff (eV) | Cell | Å³/atom | k-points | Energy (eV) | Pressure (GPa) | Largest force (eV/Å) |
| --- | --- | --- | --- | --- | --- | --- | --- | --- |
| VASP | r2scan+rvv10 (spin) | 500 | Ca3P2O8 | 11.381 | 7 | −140.33340 |  | 0.0481 |
| VASP | r2scan+rvv10 | 600 | Ca3P2O8 | 11.227 | 5 | −140.37692 | −0.016 | 0.0044 |
| VASP | r2scan+rvv10 | 600 | Ca3P2O8 | 11.227 | 28 | −140.37695 | −0.003 | 0.0039 |
| VASP | r2scan+rvv10 (spin) | 500 | Sc2P2O8 | 10.511 | 9 | −129.69092 |  | 0.0733 |
| VASP | r2scan+rvv10 | 600 | Sc2P2O8 | 10.378 | 6 | −129.72901 | 0.046 | 0.0014 |
| VASP | r2scan+rvv10 | 600 | Sc2P2O8 | 10.378 | 27 | −129.72899 | 0.070 | 0.0018 |
| VASP | r2scan+rvv10 (spin) | 500 | Sc16O24 | 11.878 | 4 | −512.31870 |  | 0.0277 |
| VASP | r2scan+rvv10 | 600 | Sc16O24 | 11.799 | 3 | −512.43558 | 0.030 | 0.0024 |
| VASP | r2scan+rvv10 | 600 | Sc16O24 | 11.799 | 8 | −512.43739 | 0.024 | 0.0014 |
| VASP | r2scan+rvv10 (spin) | 500 | Li6P2O8 | 9.560 | 12 | −130.10770 |  | 0.0732 |
| VASP | r2scan+rvv10 | 600 | Li6P2O8 | 9.485 | 10 | −130.15363 | 0.030 | 0.0209 |
| VASP | r2scan+rvv10 | 600 | Li6P2O8 | 9.485 | 36 | −130.15378 | 0.026 | 0.0209 |
| VASP | r2scan+rvv10 (spin) | 500 | Li6Ca6P6O24 | 11.742 | 4 | −410.50958 |  | 0.1208 |
| VASP | r2scan+rvv10 | 600 | Li6Ca6P6O24 | 11.317 | 4 | −410.78736 | 0.012 | 0.0155 |
| VASP | r2scan+rvv10 | 600 | Li6Ca6P6O24 | 11.317 | 9 | −410.78739 | −0.121 | 0.0147 |
